# Thermodynamic integration for F1-1: Mg2SbP3O12

Its self-consistent runs, the preliminary ones and those for corrections included. Energies and band edges depend on the cutoff and k-points, and different programs and functionals share no zero
| Program | Functional | Cutoff (eV) | Cell | Å³/atom | k-points | Energy (eV) | Pressure (GPa) | Largest force (eV/Å) |
| --- | --- | --- | --- | --- | --- | --- | --- | --- |
| VASP | r2scan+rvv10 | 600 | Mg4Sb2P6O24 | 10.974 | 14 | −346.80149 | 0.041 | 0.0476 |
| VASP | r2scan+rvv10 | 600 | Mg4Sb2P6O24 | 13.987 | 6 | −332.38326 | −2.468 | 6.9174 |
| VASP | r2scan+rvv10 | 600 | Mg8Sb4P12O48 | 12.436 | 3 | −673.63712 | −3.706 | 9.3229 |
| VASP | r2scan+rvv10 | 600 | Mg8Sb4P12O48 | 18.328 | 3 | −635.84983 | −2.407 | 11.8820 |
| VASP | r2scan+rvv10 | 600 | Mg8Sb4P12O48 | 11.043 | 3 | −689.75694 | 1.559 | 3.3719 |
| VASP | r2scan+rvv10 | 600 | Mg4Sb2P6O24 | 17.541 | 6 | −315.40406 | 0.505 | 15.7141 |
| VASP | r2scan+rvv10 | 600 | Mg8Sb4P12O48 | 15.073 | 3 | −647.04665 | −1.033 | 16.6647 |
| VASP | r2scan+rvv10 | 600 | Mg8Sb4P12O48 | 12.762 | 3 | −675.58014 | −4.170 | 7.9851 |
| VASP | r2scan+rvv10 | 600 | Mg8Sb4P12O48 | 11.706 | 3 | −679.66239 | 0.490 | 8.8211 |
| VASP | r2scan+rvv10 | 600 | Mg4Sb2P6O24 | 20.147 | 6 | −317.48977 | −6.350 | 17.8472 |
| VASP | r2scan+rvv10 | 600 | Mg8Sb4P12O48 | 11.698 | 3 | −681.45163 | −5.371 | 6.7716 |
| VASP | r2scan+rvv10 | 600 | Mg8Sb4P12O48 | 11.508 | 3 | −687.99332 | −2.065 | 7.2619 |
| VASP | r2scan+rvv10 | 600 | Mg8Sb4P12O48 | 11.146 | 3 | −685.38216 | 1.698 | 5.6339 |
| VASP | r2scan+rvv10 | 600 | Mg4Sb2P6O24 | 17.822 | 6 | −321.60409 | 1.421 | 8.8170 |
